# More states and competing phases in DFT: AlAg10B5Se6S8

DFT here is VASP in r²SCAN+rVV10.

AgBS2, as DFT relaxed it:
I-42d; a 5.481, b 5.481, c 8.493, α 90.0, β 90.0, γ 90.0
Ag 4a 0.000 0.000 0.000
B 4b 0.500 0.000 0.250
S 8d 0.661 0.750 0.125
Ag has 4 S at 2.54 Å; B has 4 S at 1.95 Å.

The relaxation of AgBS2 on the coarser k-mesh, printed by the script:
step  energy/eV  volume/Å³  force/(eV/Å)  pressure/GPa  cycles
   1  -86.20467     129.13        0.1148        -0.876       9
   2  -86.21574    127.564         0.017         0.053      10

VASP's OSZICAR for AgBS2, on the final 5×5×6 k-mesh:
       N       E                     dE             d eps       ncg     rms          rms(c)
DAV:   1    -0.862850925358E+02   -0.86285E+02   -0.23215E+00  6880   0.147E+01    0.224E+00
DAV:   2    -0.862135142275E+02    0.71578E-01   -0.26914E-01  7680   0.109E+01    0.137E+00
DAV:   3    -0.862175304236E+02   -0.40162E-02   -0.68493E-02  7288   0.163E+00    0.734E-01
DAV:   4    -0.862176430092E+02   -0.11259E-03   -0.15858E-02  6960   0.248E+00    0.316E-01
DAV:   5    -0.862168993876E+02    0.74362E-03   -0.31435E-03  7256   0.122E+00    0.221E-02
DAV:   6    -0.862169344802E+02   -0.35093E-04   -0.39212E-04  6232   0.131E-01    0.199E-02
DAV:   7    -0.862169369300E+02   -0.24498E-05   -0.27889E-05  6896   0.477E-02    0.980E-03
DAV:   8    -0.862169393795E+02   -0.24496E-05   -0.21239E-06  3504   0.410E-02    0.922E-04
DAV:   9    -0.862169401261E+02   -0.74662E-06   -0.56765E-06  4280   0.142E-02
   1 F= -.86216940E+02 E0= -.86216940E+02  d E =-.836207E-14

Ag3BS3, as DFT relaxed it:
C2/c; a 11.274, b 6.346, c 15.107, α 90.0, β 101.0, γ 90.0
Ag 8f 0.646 0.248 0.783
Ag 8f 0.922 0.241 0.858
Ag 8f 0.923 0.131 0.043
B 8f 0.768 0.763 0.876
S 8f 0.745 0.530 0.582
S 8f 0.628 0.632 0.825
S 8f 0.587 0.136 0.620
Ag has 3 or 4 S at 2.48–2.80 Å; B has 3 S at 1.82 Å.

The relaxation of Ag3BS3 on the coarser k-mesh, printed by the script:
step   energy/eV  volume/Å³  force/(eV/Å)  pressure/GPa  cycles
   1   -355.4731    553.034        0.0882         -1.21       8
   2  -355.57131    543.465         0.085        -0.689      11
   3  -355.63283    535.989        0.0576        -0.415      11
   4  -355.63605    524.591        0.0944         0.411      10
   5  -355.65233    528.758        0.0391          0.06      11
   6  -355.65398    530.545        0.0153         0.031      10

VASP's OSZICAR for Ag3BS3, on the final 4×4×2 k-mesh:
       N       E                     dE             d eps       ncg     rms          rms(c)
DAV:   1    -0.355990612348E+03   -0.35599E+03   -0.95273E+00  8152   0.175E+01    0.441E+00
DAV:   2    -0.355649794675E+03    0.34082E+00   -0.14782E+00  8416   0.114E+01    0.255E+00
DAV:   3    -0.355670582593E+03   -0.20788E-01   -0.26025E-01  8368   0.174E+00    0.147E+00
DAV:   4    -0.355670128601E+03    0.45399E-03   -0.45878E-02  7840   0.212E+00    0.604E-01
DAV:   5    -0.355668305801E+03    0.18228E-02   -0.13149E-02  8032   0.102E+00    0.740E-02
DAV:   6    -0.355668365350E+03   -0.59549E-04   -0.11029E-03  8656   0.203E-01    0.558E-02
DAV:   7    -0.355668401216E+03   -0.35866E-04   -0.12332E-04  6976   0.602E-02    0.137E-02
DAV:   8    -0.355668407467E+03   -0.62512E-05   -0.15413E-05  3792   0.263E-02
   1 F= -.35566841E+03 E0= -.35566841E+03  d E =-.637690E-20

AgBSe2, as DFT relaxed it:
I-42d; a 5.774, b 5.774, c 9.059, α 90.0, β 90.0, γ 90.0
Ag 4a 0.000 0.000 0.000
B 4b 0.500 0.500 0.000
Se 8d 0.250 0.329 0.875
Ag has 4 Se at 2.64 Å; B has 4 Se at 2.08 Å.

The relaxation of AgBSe2 on the coarser k-mesh, printed by the script:
step   energy/eV  volume/Å³  force/(eV/Å)  pressure/GPa  cycles
   1  -109.81295    153.148        0.0024        -0.957      10
   2  -109.81912    150.102        0.0031         0.679      11
   3  -109.82338    151.002        0.0038         0.037      10

VASP's OSZICAR for AgBSe2, on the final 5×5×5 k-mesh:
       N       E                     dE             d eps       ncg     rms          rms(c)
DAV:   1    -0.109903232011E+03   -0.10990E+03   -0.21429E+00  2576   0.140E+01    0.173E+00
DAV:   2    -0.109821859089E+03    0.81373E-01   -0.25305E-01  2872   0.991E+00    0.848E-01
DAV:   3    -0.109825639315E+03   -0.37802E-02   -0.68430E-02  2712   0.157E+00    0.363E-01
DAV:   4    -0.109825543047E+03    0.96268E-04   -0.11345E-02  2712   0.212E+00    0.174E-01
DAV:   5    -0.109825146954E+03    0.39609E-03   -0.17907E-03  2856   0.711E-01    0.500E-02
DAV:   6    -0.109825153553E+03   -0.65993E-05   -0.35413E-04  2592   0.183E-01    0.127E-02
DAV:   7    -0.109825154247E+03   -0.69431E-06   -0.16561E-05  2144   0.283E-02
   1 F= -.10982515E+03 E0= -.10982515E+03  d E =-.550958E-48

Ag8BSe6, as DFT relaxed it:
Pmn21; a 7.712, b 7.580, c 10.499, α 90.0, β 90.0, γ 90.0
Ag 2a 0.000 0.144 0.536
Ag 4b 0.195 0.592 0.367
Ag 4b 0.200 0.040 0.768
Ag 4b 0.201 0.648 0.658
Ag 2a 0.000 0.224 0.984
B 2a 0.000 0.748 0.021
Se 2a 0.000 0.803 0.498
Se 2a 0.000 0.328 0.746
Se 2a 0.000 0.525 0.136
Se 2a 0.000 0.964 0.140
Se 4b 0.279 0.249 0.409
Ag has 3 or 4 Se at 2.56–3.02 Å; B has 4 Se at 2.06–2.08 Å.

The relaxation of Ag8BSe6 on the coarser k-mesh, printed by the script:
step   energy/eV  volume/Å³  force/(eV/Å)  pressure/GPa  cycles
   1  -488.59747    629.449        0.1279        -1.358      10
   2   -488.6706    616.943        0.1271        -0.179      14
   3  -488.70032    613.337         0.042         0.037      13
   4   -488.7034    613.665        0.0159         0.049      13

VASP's OSZICAR for Ag8BSe6, on the final 5×5×3 k-mesh:
       N       E                     dE             d eps       ncg     rms          rms(c)
DAV:   1    -0.489010676231E+03   -0.48901E+03   -0.96165E+00 11656   0.148E+01    0.380E+00
DAV:   2    -0.488758541077E+03    0.25214E+00   -0.11822E+00 12272   0.856E+00    0.187E+00
DAV:   3    -0.488764736240E+03   -0.61952E-02   -0.15691E-01 12144   0.147E+00    0.834E-01
DAV:   4    -0.488763211399E+03    0.15248E-02   -0.25343E-02 12016   0.135E+00    0.292E-01
DAV:   5    -0.488762458880E+03    0.75252E-03   -0.61576E-03 12784   0.521E-01    0.630E-02
DAV:   6    -0.488762501144E+03   -0.42264E-04   -0.71326E-04 13504   0.135E-01    0.408E-02
DAV:   7    -0.488762509035E+03   -0.78906E-05   -0.74162E-05 10040   0.610E-02
   1 F= -.48876251E+03 E0= -.48872089E+03  d E =-.832295E-01

BSe2, as DFT relaxed it:
P21/c; a 7.245, b 11.214, c 8.043, α 90.0, β 118.1, γ 90.0
B 4e 0.318 0.366 0.233
B 4e 0.515 0.132 0.250
Se 4e 0.250 0.535 0.224
Se 4e 0.577 0.302 0.259
Se 4e 0.250 0.076 0.222
Se 4e 0.095 0.263 0.211
B has 3 Se at 1.92–1.95 Å; Se–Se contacts of 2.36 Å.

The relaxation of BSe2 on the coarser k-mesh, printed by the script:
step   energy/eV  volume/Å³  force/(eV/Å)  pressure/GPa  cycles
   1  -289.04057    668.168        0.3164        -0.594       8
   2  -289.12418    654.863         0.321        -0.527      10
   3  -289.22021    639.679        0.3058        -0.468      10
   4   -289.3111    624.012        0.2778        -0.395      10
   5  -289.39392    607.355        0.2333         -0.28      10
   6  -289.45811    589.015         0.156         -0.12      10
   7  -289.47389    571.231        0.0588         0.096      10
   8  -289.47516    573.297        0.0467          0.04       9
   9  -289.47898    577.056        0.0161        -0.034       9
  10  -289.47863    575.582        0.0275          0.07       9
  11  -289.47954    574.859        0.0053         0.021       8
  12   -289.3076    574.858        0.2386        -0.038       8
  13  -289.30058    586.416        0.2456        -0.288      10
  14  -289.32671    576.419        0.0169         0.009       9

VASP's OSZICAR for BSe2, on the final 4×4×2 k-mesh:
       N       E                     dE             d eps       ncg     rms          rms(c)
DAV:   1    -0.289427210649E+03   -0.28943E+03   -0.32537E+00  4552   0.827E+00    0.154E+00
DAV:   2    -0.289315674714E+03    0.11154E+00   -0.22829E-01  4504   0.185E+00    0.577E-01
DAV:   3    -0.289325887116E+03   -0.10212E-01   -0.10811E-01  4608   0.845E-01    0.282E-01
DAV:   4    -0.289326403176E+03   -0.51606E-03   -0.87204E-03  4632   0.357E-01    0.173E-01
DAV:   5    -0.289326745921E+03   -0.34274E-03   -0.16199E-03  4332   0.154E-01    0.311E-02
DAV:   6    -0.289326702716E+03    0.43205E-04   -0.12204E-04  4888   0.559E-02    0.121E-02
DAV:   7    -0.289326707687E+03   -0.49710E-05   -0.46399E-05  4496   0.214E-02
   1 F= -.28932671E+03 E0= -.28932671E+03  d E =-.561515E-11

Al2S3, as DFT relaxed it:
I41/amd (origin choice 1); a 7.052, b 7.052, c 29.659, α 90.0, β 90.0, γ 90.0
Al 8e 0.500 0.000 0.920
Al 16h 0.771 0.500 0.543
Al 8d 0.250 0.500 0.875
S 16h 0.758 0.500 0.625
S 16h 0.500 0.770 0.712
S 16h 0.237 0.500 0.953
Al has 4 or 6 S at 2.26–2.51 Å.

The relaxation of Al2S3 on the coarser k-mesh, printed by the script:
step   energy/eV  volume/Å³  force/(eV/Å)  pressure/GPa  cycles
   1  -344.77332    743.526        0.0699        -0.763      11
   2  -344.75828    728.755        0.0746         0.934       8
   3  -344.79565      737.4        0.0063         0.094      10

VASP's OSZICAR for Al2S3, on the final 4×4×2 k-mesh:
       N       E                     dE             d eps       ncg     rms          rms(c)
DAV:   1    -0.345207407936E+03   -0.34521E+03   -0.87378E+00  3080   0.783E+00    0.693E+00
DAV:   2    -0.345219843669E+03   -0.12436E-01   -0.30717E-01  3520   0.148E+00    0.514E+00
DAV:   3    -0.345228687737E+03   -0.88441E-02   -0.12037E-01  3208   0.852E-01    0.116E+00
DAV:   4    -0.345224169793E+03    0.45179E-02   -0.27842E-02  3216   0.362E-01    0.576E-01
DAV:   5    -0.345224341158E+03   -0.17137E-03   -0.15426E-03  3792   0.886E-02    0.626E-01
DAV:   6    -0.345224372956E+03   -0.31798E-04   -0.52091E-05  2896   0.183E-02    0.649E-01
DAV:   7    -0.345224192919E+03    0.18004E-03   -0.82986E-04  3416   0.667E-02    0.116E+00
DAV:   8    -0.345225273486E+03   -0.10806E-02   -0.22816E-03  3448   0.117E-01    0.573E-01
DAV:   9    -0.345226174826E+03   -0.90134E-03   -0.89316E-04  3536   0.615E-02    0.144E+00
DAV:  10    -0.345225607109E+03    0.56772E-03   -0.18543E-04  3376   0.323E-02    0.112E+00
DAV:  11    -0.345225137316E+03    0.46979E-03   -0.23913E-04  3552   0.335E-02    0.782E-01
DAV:  12    -0.345224861433E+03    0.27588E-03   -0.13751E-04  3536   0.257E-02    0.531E-01
DAV:  13    -0.345224787759E+03    0.73674E-04   -0.20373E-05  1808   0.108E-02    0.448E-01
DAV:  14    -0.345224747049E+03    0.40710E-04   -0.85731E-06  1688   0.708E-03    0.408E-01
DAV:  15    -0.345224594001E+03    0.15305E-03   -0.91134E-05  3208   0.194E-02    0.192E-01
DAV:  16    -0.345224562187E+03    0.31814E-04   -0.19088E-05  1784   0.991E-03    0.131E-01
DAV:  17    -0.345224524998E+03    0.37188E-04   -0.11004E-05  1680   0.842E-03    0.517E-02
DAV:  18    -0.345224515155E+03    0.98434E-05   -0.67675E-06  1680   0.636E-03
   1 F= -.34522452E+03 E0= -.34522452E+03  d E =-.201460E-18

Al5AgS8, as DFT relaxed it:
F-43m; a 10.086, b 10.086, c 10.086, α 90.0, β 90.0, γ 90.0
Al 16e 0.118 0.118 0.882
Al 4b 0.500 0.000 0.000
Ag 4c 0.250 0.250 0.250
S 16e 0.387 0.387 0.113
S 16e 0.867 0.367 0.133
Al has 4 or 6 S at 2.33–2.51 Å; Ag has 4 S at 2.39 Å.

The relaxation of Al5AgS8 on the coarser k-mesh, printed by the script:
step   energy/eV  volume/Å³  force/(eV/Å)  pressure/GPa  cycles
   1  -130.69869    258.809         0.075        -0.843      13
   2  -130.70596    256.495        0.0032          0.04      12

VASP's OSZICAR for Al5AgS8, on the final 4×4×4 k-mesh:
       N       E                     dE             d eps       ncg     rms          rms(c)
DAV:   1    -0.130843298230E+03   -0.13084E+03   -0.41110E+00  1448   0.212E+01    0.425E+00
DAV:   2    -0.130714116183E+03    0.12918E+00   -0.64856E-01  1512   0.162E+01    0.287E+00
DAV:   3    -0.130729859218E+03   -0.15743E-01   -0.21659E-01  1696   0.354E+00    0.179E+00
DAV:   4    -0.130730557091E+03   -0.69787E-03   -0.76542E-02  1472   0.564E+00    0.654E-01
DAV:   5    -0.130726484009E+03    0.40731E-02   -0.22436E-02  1432   0.335E+00    0.109E-01
DAV:   6    -0.130726924192E+03   -0.44018E-03   -0.41514E-03  1144   0.284E-01    0.117E-01
DAV:   7    -0.130726959605E+03   -0.35413E-04   -0.38288E-04  1744   0.989E-02    0.149E-01
DAV:   8    -0.130726953905E+03    0.57003E-05   -0.43314E-06   792   0.386E-02    0.149E-01
DAV:   9    -0.130726976099E+03   -0.22194E-04   -0.26536E-04  1408   0.211E-01    0.177E-01
DAV:  10    -0.130726970174E+03    0.59250E-05   -0.32310E-05  1400   0.600E-02    0.185E-01
DAV:  11    -0.130726972607E+03   -0.24337E-05   -0.13440E-06   656   0.117E-02
   1 F= -.13072697E+03 E0= -.13072697E+03  d E =-.333668E-33

Ag5Se3, as DFT relaxed it:
P-1; a 6.838, b 6.894, c 8.493, α 75.1, β 89.8, γ 61.6
Ag 2i 0.442 0.333 0.480
Ag 2i 0.353 0.968 0.901
Ag 2i 0.901 0.333 0.358
Ag 2i 0.736 0.564 0.862
Ag 2i 0.123 0.824 0.302
Se 2i 0.079 0.210 0.086
Se 2i 0.750 0.923 0.416
Se 2i 0.500 0.384 0.804
Ag has 3 or 4 Se at 2.53–2.91 Å.

The relaxation of Ag5Se3 on the coarser k-mesh, printed by the script:
step   energy/eV  volume/Å³  force/(eV/Å)  pressure/GPa  cycles
   1  -273.55551    346.879        0.0922        -1.348      10
   2  -273.59751    339.975        0.1035        -0.307      12
   3  -273.62052    336.849        0.0362         0.028      11
   4  -273.62294    336.972         0.013         0.064      12

VASP's OSZICAR for Ag5Se3, on the final 6×6×4 k-mesh:
       N       E                     dE             d eps       ncg     rms          rms(c)
DAV:   1    -0.273761934959E+03   -0.27376E+03   -0.54451E+00 28080   0.144E+01    0.293E+00
DAV:   2    -0.273641145444E+03    0.12079E+00   -0.62998E-01 29896   0.807E+00    0.138E+00
DAV:   3    -0.273641958268E+03   -0.81282E-03   -0.56614E-02 30456   0.152E+00    0.643E-01
DAV:   4    -0.273640787446E+03    0.11708E-02   -0.10563E-02 31728   0.926E-01    0.157E-01
DAV:   5    -0.273640677849E+03    0.10960E-03   -0.13938E-03 32512   0.349E-01    0.506E-02
DAV:   6    -0.273640694728E+03   -0.16879E-04   -0.27454E-04 30920   0.983E-02    0.275E-02
DAV:   7    -0.273640703497E+03   -0.87686E-05   -0.39675E-05 25288   0.657E-02    0.117E-02
DAV:   8    -0.273640709271E+03   -0.57738E-05   -0.48553E-06 13160   0.246E-02    0.316E-03
DAV:   9    -0.273640712141E+03   -0.28702E-05   -0.27827E-06 11600   0.187E-02
   1 F= -.27364071E+03 E0= -.27362854E+03  d E =-.243483E-01

BS, as DFT relaxed it:
C2/m; a 14.293, b 3.048, c 8.370, α 90.0, β 111.3, γ 90.0
B 4i 0.860 0.500 0.597
B 4i 0.774 0.500 0.693
B 4i 0.942 0.000 0.920
S 4i 0.861 0.500 0.933
S 4i 0.816 0.500 0.351
S 4i 0.949 0.000 0.687
B has 3 S at 1.93–1.99 Å.

The relaxation of BS on the coarser k-mesh, printed by the script:
step  energy/eV  volume/Å³  force/(eV/Å)  pressure/GPa  cycles
   1  -96.72864    176.769        0.1575          -1.6      10
   2  -96.74185    173.239        0.1818        -1.307       8
   3  -96.75663    168.596        0.0383         0.339       9
   4  -96.75765    170.158        0.0169         0.113      10
   5  -96.75804     169.88        0.0032         0.053       9

VASP's OSZICAR for BS, on the final 8×4×3 k-mesh:
       N       E                     dE             d eps       ncg     rms          rms(c)
DAV:   1    -0.968286460370E+02   -0.96829E+02   -0.21630E+00  4676   0.967E+00    0.210E+00
DAV:   2    -0.967770814857E+02    0.51565E-01   -0.14333E-01  4224   0.224E+00    0.143E+00
DAV:   3    -0.967766244889E+02    0.45700E-03   -0.59583E-02  4544   0.116E+00    0.592E-01
DAV:   4    -0.967768141231E+02   -0.18963E-03   -0.14943E-02  4492   0.717E-01    0.202E-01
DAV:   5    -0.967762540336E+02    0.56009E-03   -0.19414E-03  4648   0.276E-01    0.432E-02
DAV:   6    -0.967763178295E+02   -0.63796E-04   -0.41168E-04  5336   0.103E-01    0.617E-02
DAV:   7    -0.967763112596E+02    0.65699E-05   -0.21069E-05  4640   0.289E-02    0.131E-02
DAV:   8    -0.967763103486E+02    0.91102E-06   -0.23121E-06  3092   0.948E-03
   1 F= -.96776310E+02 E0= -.96776310E+02  d E =-.122805E-18

B6SeS5, as DFT relaxed it:
Cm; a 14.497, b 3.081, c 8.437, α 90.0, β 111.4, γ 90.0
B 2a 0.641 0.500 0.406
B 2a 0.859 0.000 0.590
B 2a 0.723 0.500 0.306
B 2a 0.777 0.000 0.693
B 2a 0.556 0.000 0.086
B 2a 0.942 0.500 0.927
Se 2a 0.957 0.500 0.683
S 2a 0.636 0.500 0.070
S 2a 0.861 0.000 0.932
S 2a 0.689 0.500 0.651
S 2a 0.811 0.000 0.346
S 2a 0.553 0.000 0.319
B has 3 Se/S at 1.92–2.14 Å.

The relaxation of B6SeS5 on the coarser k-mesh, printed by the script:
step   energy/eV  volume/Å³  force/(eV/Å)  pressure/GPa  cycles
   1  -102.50309    182.369        0.1619        -1.313      10
   2  -102.51734    178.727        0.1682        -1.027       9
   3  -102.52926    173.791        0.0246         0.287       8
   4   -102.5302    175.465        0.0144         0.087       9

VASP's OSZICAR for B6SeS5, on the final 8×4×3 k-mesh:
       N       E                     dE             d eps       ncg     rms          rms(c)
DAV:   1    -0.102610050123E+03   -0.10261E+03   -0.21041E+00  4680   0.954E+00    0.198E+00
DAV:   2    -0.102548332617E+03    0.61718E-01   -0.16081E-01  4180   0.235E+00    0.131E+00
DAV:   3    -0.102548380180E+03   -0.47564E-04   -0.65740E-02  4632   0.118E+00    0.613E-01
DAV:   4    -0.102549059440E+03   -0.67926E-03   -0.16633E-02  4436   0.744E-01    0.192E-01
DAV:   5    -0.102548228084E+03    0.83136E-03   -0.24654E-03  4560   0.310E-01    0.433E-02
DAV:   6    -0.102548305627E+03   -0.77544E-04   -0.55719E-04  5392   0.119E-01    0.572E-02
DAV:   7    -0.102548296675E+03    0.89522E-05   -0.35951E-05  4776   0.348E-02    0.266E-02
DAV:   8    -0.102548291771E+03    0.49041E-05   -0.75872E-06  3728   0.162E-02    0.183E-02
DAV:   9    -0.102548290694E+03    0.10773E-05   -0.52804E-06  2624   0.122E-02
   1 F= -.10254829E+03 E0= -.10254829E+03  d E =-.824160E-11
